# More states and competing phases in DFT: Si4SnPbO12

DFT here is VASP in r²SCAN+rVV10.

S2, as DFT relaxed it:
P31m; a 4.675, b 4.675, c 26.673, α 90.0, β 90.0, γ 120.0
Si 2b 0.667 0.333 0.917
Si 2b 0.667 0.333 0.087
Si 2b 0.667 0.333 0.250
Si 2b 0.667 0.333 0.413
Si 2b 0.667 0.333 0.583
Si 2b 0.667 0.333 0.753
Sn 1a 0.000 0.000 0.835
Sn 1a 0.000 0.000 0.331
Sn 1a 0.000 0.000 0.168
Pb 1a 0.000 0.000 0.002
Pb 1a 0.000 0.000 0.668
Pb 1a 0.000 0.000 0.498
O 3c 0.375 0.375 0.953
O 3c 0.000 0.639 0.123
O 3c 0.000 0.361 0.881
O 3c 0.000 0.375 0.050
O 3c 0.363 0.363 0.286
O 3c 0.000 0.624 0.449
O 3c 0.000 0.363 0.214
O 3c 0.000 0.361 0.377
O 3c 0.373 0.373 0.619
O 3c 0.625 0.625 0.717
O 3c 0.639 0.000 0.789
O 3c 0.000 0.373 0.547
Si has 6 O at 1.76–1.78 Å; Sn has 6 O at 2.08 Å; Pb has 6 O at 2.18 Å.

The relaxation of S2 on the coarser k-mesh, printed by the script:
step   energy/eV  volume/Å³  force/(eV/Å)  pressure/GPa  cycles
   1  -685.17287    494.683        0.3206          4.85       8
   2  -685.37375    504.377        0.0192         0.188      15
   3  -685.37457    504.819        0.0075          0.13      16

VASP's OSZICAR for S2, on the final 6×6×1 k-mesh:
       N       E                     dE             d eps       ncg     rms          rms(c)
DAV:   1    -0.685484994230E+03   -0.68548E+03   -0.10913E+01  6300   0.267E+01    0.677E+00
DAV:   2    -0.685417558836E+03    0.67435E-01   -0.10017E+00  6660   0.811E+00    0.530E+00
DAV:   3    -0.685414344160E+03    0.32147E-02   -0.38982E-01  6645   0.467E+00    0.128E+00
DAV:   4    -0.685400562001E+03    0.13782E-01   -0.74419E-02  6690   0.254E+00    0.640E-01
DAV:   5    -0.685401545499E+03   -0.98350E-03   -0.32728E-03  6555   0.554E-01    0.458E-01
DAV:   6    -0.685400919005E+03    0.62649E-03   -0.17407E-03  6705   0.264E-01    0.121E-01
DAV:   7    -0.685400903457E+03    0.15548E-04   -0.20560E-04  6375   0.786E-02    0.171E-02
DAV:   8    -0.685400901703E+03    0.17541E-05   -0.64386E-06  2955   0.712E-02
   1 F= -.68540090E+03 E0= -.68540090E+03  d E =-.163706E-25

S3, as DFT relaxed it:
P-31m; a 4.674, b 4.674, c 17.777, α 90.0, β 90.0, γ 120.0
Si 2d 0.333 0.667 0.500
Si 4h 0.667 0.333 0.245
Si 2c 0.333 0.667 0.000
Sn 2e 0.000 0.000 0.122
Pb 2e 0.000 0.000 0.372
O 6k 0.373 0.000 0.555
O 6k 0.000 0.375 0.299
O 6k 0.639 0.000 0.190
O 6k 0.363 0.000 0.054
Si has 6 O at 1.76–1.78 Å; Sn has 6 O at 2.08 Å; Pb has 6 O at 2.18 Å.

The relaxation of S3 on the coarser k-mesh, printed by the script:
step   energy/eV  volume/Å³  force/(eV/Å)  pressure/GPa  cycles
   1  -456.77463    329.805        0.3147         4.861      10
   2  -456.90769    336.277        0.0131         0.184      13

VASP's OSZICAR for S3, on the final 6×6×2 k-mesh:
       N       E                     dE             d eps       ncg     rms          rms(c)
DAV:   1    -0.457041887524E+03   -0.45704E+03   -0.78093E+00  8536   0.251E+01    0.549E+00
DAV:   2    -0.456944679203E+03    0.97208E-01   -0.73355E-01  8960   0.897E+00    0.425E+00
DAV:   3    -0.456940619403E+03    0.40598E-02   -0.35000E-01  8960   0.468E+00    0.127E+00
DAV:   4    -0.456928632526E+03    0.11987E-01   -0.81017E-02  8960   0.331E+00    0.655E-01
DAV:   5    -0.456929186925E+03   -0.55440E-03   -0.62324E-03  8936   0.115E+00    0.358E-01
DAV:   6    -0.456928777832E+03    0.40909E-03   -0.92348E-04  8744   0.226E-01    0.111E-01
DAV:   7    -0.456928750169E+03    0.27663E-04   -0.19096E-04  8424   0.920E-02    0.366E-02
DAV:   8    -0.456928733519E+03    0.16649E-04   -0.16436E-05  4304   0.109E-01    0.646E-03
DAV:   9    -0.456928733026E+03    0.49309E-06   -0.26279E-05  4528   0.468E-02
   1 F= -.45692873E+03 E0= -.45692873E+03  d E =-.286195E-17

S4, as DFT relaxed it:
P-31m; a 4.675, b 4.675, c 26.680, α 90.0, β 90.0, γ 120.0
Si 4h 0.667 0.333 0.919
Si 4h 0.667 0.333 0.244
Si 4h 0.667 0.333 0.415
Sn 1a 0.000 0.000 0.000
Sn 2e 0.000 0.000 0.837
Pb 2e 0.000 0.000 0.329
Pb 1b 0.000 0.000 0.500
O 6k 0.363 0.363 0.955
O 6k 0.000 0.637 0.117
O 6k 0.376 0.376 0.281
O 6k 0.000 0.627 0.451
O 6k 0.000 0.361 0.208
O 6k 0.000 0.373 0.378
Si has 6 O at 1.76–1.78 Å; Sn has 6 O at 2.08 Å; Pb has 6 O at 2.18 Å.

The relaxation of S4 on the coarser k-mesh, printed by the script:
step   energy/eV  volume/Å³  force/(eV/Å)  pressure/GPa  cycles
   1  -685.15912    494.743        0.3297         4.834       8
   2  -685.35867    504.414        0.0261         0.201      13
   3  -685.35965     504.89        0.0115         0.146      15

VASP's OSZICAR for S4, on the final 6×6×1 k-mesh:
       N       E                     dE             d eps       ncg     rms          rms(c)
DAV:   1    -0.685470484234E+03   -0.68547E+03   -0.10890E+01  6210   0.263E+01    0.676E+00
DAV:   2    -0.685403817279E+03    0.66667E-01   -0.10060E+00  6720   0.798E+00    0.531E+00
DAV:   3    -0.685401126819E+03    0.26905E-02   -0.39201E-01  6630   0.452E+00    0.126E+00
DAV:   4    -0.685386776441E+03    0.14350E-01   -0.75423E-02  6675   0.256E+00    0.635E-01
DAV:   5    -0.685387739907E+03   -0.96347E-03   -0.34015E-03  6525   0.559E-01    0.456E-01
DAV:   6    -0.685387140159E+03    0.59975E-03   -0.16639E-03  6645   0.242E-01    0.118E-01
DAV:   7    -0.685387122181E+03    0.17978E-04   -0.20480E-04  6375   0.768E-02    0.170E-02
DAV:   8    -0.685387119999E+03    0.21820E-05   -0.65121E-06  2955   0.714E-02
   1 F= -.68538712E+03 E0= -.68538712E+03  d E =-.285354-109

S6, as DFT relaxed it:
P2/c; a 5.345, b 9.002, c 9.461, α 90.0, β 102.6, γ 90.0
Si 4g 0.718 0.329 0.950
Si 4g 0.214 0.165 0.948
Sn 2e 0.000 0.136 0.250
Pb 2f 0.500 0.633 0.750
O 4g 0.209 0.996 0.895
O 4g 0.720 0.502 0.908
O 4g 0.791 0.686 0.629
O 4g 0.273 0.176 0.128
O 4g 0.067 0.238 0.610
O 4g 0.566 0.741 0.105
Si has 4 O at 1.60–1.66 Å; Sn has 6 O at 1.97–2.13 Å; Pb has 6 O at 2.06–2.27 Å.

The relaxation of S6 on the coarser k-mesh, printed by the script:
step   energy/eV  volume/Å³  force/(eV/Å)  pressure/GPa  cycles
   1  -456.31597    438.285        0.4409          2.99       9
   2  -456.40378    441.511        0.1082         0.253      17
   3  -456.34797    448.684        0.1921        -1.932      15
   4  -456.41999    444.247        0.0366        -0.038      13

VASP's OSZICAR for S6, on the final 5×3×3 k-mesh:
       N       E                     dE             d eps       ncg     rms          rms(c)
DAV:   1    -0.456550780161E+03   -0.45655E+03   -0.65868E+00  9920   0.314E+01    0.631E+00
DAV:   2    -0.456433271216E+03    0.11751E+00   -0.83172E-01 10224   0.146E+01    0.434E+00
DAV:   3    -0.456428049403E+03    0.52218E-02   -0.31763E-01 10232   0.737E+00    0.164E+00
DAV:   4    -0.456423503100E+03    0.45463E-02   -0.69148E-02 10240   0.342E+00    0.844E-01
DAV:   5    -0.456424725669E+03   -0.12226E-02   -0.63023E-03 10240   0.149E+00    0.419E-01
DAV:   6    -0.456423885188E+03    0.84048E-03   -0.19971E-03  9832   0.799E-01    0.207E-01
DAV:   7    -0.456423868283E+03    0.16905E-04   -0.59483E-04  9688   0.189E-01    0.902E-02
DAV:   8    -0.456423850186E+03    0.18097E-04   -0.42652E-05  5360   0.123E-01    0.410E-02
DAV:   9    -0.456423856249E+03   -0.60636E-05   -0.10406E-04  7024   0.609E-02
   1 F= -.45642386E+03 E0= -.45642386E+03  d E =-.237968E-61

S7, as DFT relaxed it:
P2/c; a 9.469, b 8.984, c 5.334, α 90.0, β 102.6, γ 90.0
Si 4g 0.196 0.416 0.465
Si 4g 0.702 0.081 0.467
Sn 2e 0.000 0.111 0.250
Pb 2f 0.500 0.620 0.750
O 4g 0.144 0.754 0.954
O 4g 0.659 0.747 0.979
O 4g 0.882 0.065 0.529
O 4g 0.375 0.574 0.037
O 4g 0.860 0.507 0.814
O 4g 0.356 0.016 0.321
Si has 4 O at 1.60–1.66 Å; Sn has 6 O at 1.97–2.14 Å; Pb has 6 O at 2.07–2.27 Å.

The relaxation of S7 on the coarser k-mesh, printed by the script:
step   energy/eV  volume/Å³  force/(eV/Å)  pressure/GPa  cycles
   1  -456.30012    437.971          0.44         2.987      10
   2  -456.39101    441.232         0.085        -0.175      14
   3  -456.36505     444.78        0.1182         -0.68      15
   4   -456.4047    442.516        0.0398          0.17      14
   5  -456.40505    442.767        0.0083        -0.022      11

VASP's OSZICAR for S7, on the final 5×3×3 k-mesh:
       N       E                     dE             d eps       ncg     rms          rms(c)
DAV:   1    -0.456567000255E+03   -0.45657E+03   -0.66100E+00  9840   0.300E+01    0.637E+00
DAV:   2    -0.456417673001E+03    0.14933E+00   -0.86784E-01 10240   0.143E+01    0.436E+00
DAV:   3    -0.456413258789E+03    0.44142E-02   -0.34835E-01 10232   0.660E+00    0.172E+00
DAV:   4    -0.456407596177E+03    0.56626E-02   -0.73507E-02 10240   0.374E+00    0.827E-01
DAV:   5    -0.456408496889E+03   -0.90071E-03   -0.79921E-03 10224   0.168E+00    0.385E-01
DAV:   6    -0.456407777950E+03    0.71894E-03   -0.17527E-03 10024   0.604E-01    0.196E-01
DAV:   7    -0.456407733131E+03    0.44819E-04   -0.48755E-04  9664   0.170E-01    0.827E-02
DAV:   8    -0.456407705486E+03    0.27645E-04   -0.74399E-05  6160   0.164E-01    0.279E-02
DAV:   9    -0.456407712291E+03   -0.68042E-05   -0.10904E-04  7208   0.604E-02    0.170E-02
DAV:  10    -0.456407712451E+03   -0.16004E-06   -0.59151E-06  4488   0.362E-02
   1 F= -.45640771E+03 E0= -.45640771E+03  d E =-.799019-104

S39, as DFT relaxed it:
Cm; a 4.683, b 8.086, c 26.964, α 90.0, β 92.5, γ 90.0
Si 4b 0.596 0.167 0.914
Si 4b 0.556 0.167 0.753
Si 4b 0.514 0.167 0.584
Si 4b 0.472 0.167 0.415
Si 4b 0.431 0.166 0.254
Si 4b 0.377 0.169 0.081
Sn 2a 0.077 0.000 0.833
Sn 2a 0.108 0.000 0.994
Sn 2a 0.951 0.000 0.334
Pb 2a 0.993 0.000 0.499
Pb 2a 0.035 0.000 0.668
Pb 2a 0.905 0.000 0.167
O 2a 0.451 0.000 0.879
O 4b 0.406 0.320 0.879
O 4b 0.360 0.687 0.717
O 2a 0.422 0.000 0.717
O 4b 0.290 0.817 0.950
O 4b 0.246 0.819 0.788
O 2a 0.738 0.000 0.951
O 2a 0.704 0.000 0.788
O 2a 0.377 0.000 0.548
O 4b 0.319 0.314 0.548
O 4b 0.782 0.180 0.380
O 2a 0.324 0.000 0.380
O 4b 0.210 0.813 0.620
O 4b 0.669 0.312 0.451
O 2a 0.650 0.000 0.620
O 2a 0.605 0.000 0.451
O 2a 0.295 0.000 0.218
O 4b 0.735 0.813 0.218
O 2a 0.473 0.000 0.043
O 4b 0.555 0.683 0.045
O 4b 0.621 0.319 0.290
O 4b 0.700 0.183 0.116
O 2a 0.579 0.000 0.290
O 2a 0.259 0.000 0.118
Si has 6 O at 1.75–1.79 Å; Sn has 6 O at 2.04–2.12 Å; Pb has 6 O at 2.17–2.23 Å.

The relaxation of S39 on the coarser k-mesh, printed by the script:
step   energy/eV  volume/Å³  force/(eV/Å)  pressure/GPa  cycles
   1  -684.19637    499.551        0.3975         4.783       8
   2  -684.40136    509.309        0.0632         0.167      14
   3  -684.40314     509.74        0.0266         1.396      11
   4  -683.86069     522.05        1.7591        -4.379      13
   5   -684.3974    511.034        0.1656        -0.497      12
   6  -684.40096    510.476         0.077        -0.224      20
   7  -684.40218    509.994        0.0041        -0.087      20

VASP's OSZICAR for S39, on the final 6×6×1 k-mesh:
       N       E                     dE             d eps       ncg     rms          rms(c)
DAV:   1    -0.684507062411E+03   -0.68451E+03   -0.10861E+01 11595   0.277E+01    0.672E+00
DAV:   2    -0.684443933689E+03    0.63129E-01   -0.10430E+00 12450   0.877E+00    0.528E+00
DAV:   3    -0.684439209053E+03    0.47246E-02   -0.38199E-01 12330   0.505E+00    0.136E+00
DAV:   4    -0.684427037175E+03    0.12172E-01   -0.73483E-02 12435   0.274E+00    0.662E-01
DAV:   5    -0.684428021153E+03   -0.98398E-03   -0.33888E-03 12255   0.565E-01    0.482E-01
DAV:   6    -0.684427340698E+03    0.68046E-03   -0.18528E-03 12450   0.302E-01    0.132E-01
DAV:   7    -0.684427311360E+03    0.29337E-04   -0.22582E-04 11400   0.995E-02    0.161E-02
DAV:   8    -0.684427306056E+03    0.53038E-05   -0.83975E-06  5490   0.781E-02
   1 F= -.68442731E+03 E0= -.68442731E+03  d E =-.118975E-77

S41, as DFT relaxed it:
Cm; a 4.676, b 8.092, c 26.954, α 90.0, β 92.3, γ 90.0
Si 4b 0.759 0.167 0.920
Si 4b 0.718 0.833 0.748
Si 4b 0.679 0.833 0.586
Si 4b 0.639 0.833 0.418
Si 4b 0.600 0.834 0.256
Si 4b 0.796 0.832 0.082
Sn 2a 0.278 0.000 0.001
Sn 2a 0.198 0.000 0.667
Sn 2a 0.120 0.000 0.337
Pb 2a 0.238 0.000 0.834
Pb 2a 0.159 0.000 0.502
Pb 2a 0.304 0.000 0.165
O 2a 0.623 0.000 0.884
O 2a 0.905 0.000 0.956
O 4b 0.564 0.686 0.884
O 2a 0.848 0.000 0.712
O 4b 0.390 0.181 0.712
O 4b 0.448 0.181 0.956
O 2a 0.600 0.000 0.784
O 4b 0.539 0.687 0.784
O 4b 0.358 0.187 0.551
O 2a 0.796 0.000 0.550
O 2a 0.770 0.000 0.382
O 4b 0.311 0.181 0.382
O 2a 0.549 0.000 0.622
O 2a 0.523 0.000 0.454
O 4b 0.507 0.681 0.622
O 4b 0.460 0.688 0.454
O 4b 0.282 0.189 0.220
O 2a 0.699 0.000 0.218
O 2a 0.649 0.000 0.047
O 4b 0.608 0.680 0.046
O 2a 0.470 0.000 0.293
O 2a 0.926 0.000 0.118
O 4b 0.427 0.679 0.291
O 4b 0.495 0.811 0.118
Si has 6 O at 1.75–1.79 Å; Sn has 6 O at 2.06–2.09 Å; Pb has 6 O at 2.13–2.28 Å.

The relaxation of S41 on the coarser k-mesh, printed by the script:
step   energy/eV  volume/Å³  force/(eV/Å)  pressure/GPa  cycles
   1  -684.21011    499.222        0.4099         4.791       8
   2  -684.41798    508.857         0.068         0.242      13
   3   -684.4192    509.499        0.0303         0.036      13

VASP's OSZICAR for S41, on the final 6×6×1 k-mesh:
       N       E                     dE             d eps       ncg     rms          rms(c)
DAV:   1    -0.684510220794E+03   -0.68451E+03   -0.10726E+01 11520   0.276E+01    0.668E+00
DAV:   2    -0.684458995044E+03    0.51226E-01   -0.10784E+00 12480   0.875E+00    0.532E+00
DAV:   3    -0.684452376333E+03    0.66187E-02   -0.35317E-01 12195   0.488E+00    0.143E+00
DAV:   4    -0.684442609484E+03    0.97668E-02   -0.64169E-02 12480   0.244E+00    0.625E-01
DAV:   5    -0.684443443729E+03   -0.83424E-03   -0.28642E-03 12165   0.520E-01    0.472E-01
DAV:   6    -0.684442848858E+03    0.59487E-03   -0.17825E-03 12480   0.295E-01    0.131E-01
DAV:   7    -0.684442839366E+03    0.94919E-05   -0.21855E-04 11685   0.804E-02    0.185E-02
DAV:   8    -0.684442834530E+03    0.48359E-05   -0.78237E-06  5505   0.690E-02
   1 F= -.68444283E+03 E0= -.68444283E+03  d E =-.308758E-88

S72, as DFT relaxed it:
C2; a 6.799, b 13.697, c 4.980, α 90.0, β 105.1, γ 90.0
Si 4c 0.701 0.610 0.419
Si 4c 0.794 0.890 0.573
Sn 2a 0.500 0.794 0.000
Pb 2a 0.000 0.709 0.000
O 4c 0.287 0.686 0.833
O 4c 0.834 0.000 0.697
O 4c 0.233 0.816 0.176
O 4c 0.109 0.610 0.311
O 2b 0.500 0.651 0.500
O 4c 0.611 0.887 0.298
O 2b 0.000 0.848 0.500
Si has 4 O at 1.59–1.65 Å; Sn has 6 O at 1.96–2.23 Å; Pb has 6 O at 2.04–2.33 Å.

The relaxation of S72 on the coarser k-mesh, printed by the script:
step   energy/eV  volume/Å³  force/(eV/Å)  pressure/GPa  cycles
   1  -227.62322    220.865        0.4696         2.988      10
   2  -227.67712    223.218        0.0391         0.002      12
   3  -227.67823    223.849        0.0168        -0.034      18

VASP's OSZICAR for S72, on the final 5×4×4 k-mesh:
       N       E                     dE             d eps       ncg     rms          rms(c)
DAV:   1    -0.227677895447E+03   -0.22768E+03   -0.37102E+00  7840   0.215E+01    0.407E+00
DAV:   2    -0.227681941114E+03   -0.40457E-02   -0.36556E-01  8288   0.634E+00    0.343E+00
DAV:   3    -0.227682204527E+03   -0.26341E-03   -0.93907E-02  8472   0.256E+00    0.444E-01
DAV:   4    -0.227678332609E+03    0.38719E-02   -0.19221E-02  8408   0.181E+00    0.327E-01
DAV:   5    -0.227678498868E+03   -0.16626E-03   -0.27733E-03  7616   0.386E-01    0.854E-02
DAV:   6    -0.227678475873E+03    0.22994E-04   -0.22623E-04  8784   0.244E-01    0.557E-02
DAV:   7    -0.227678487828E+03   -0.11955E-04   -0.92502E-05  8216   0.105E-01    0.299E-02
DAV:   8    -0.227678475842E+03    0.11986E-04   -0.98809E-06  4344   0.646E-02    0.101E-02
DAV:   9    -0.227678475835E+03    0.67230E-08   -0.11959E-05  4408   0.408E-02
   1 F= -.22767848E+03 E0= -.22767848E+03  d E =-.369646E-51

Si2SnO6, as DFT relaxed it:
C2/c; a 9.668, b 8.887, c 5.337, α 90.0, β 109.7, γ 90.0
Si 8f 0.802 0.584 0.264
Sn 4e 0.000 0.891 0.250
O 8f 0.859 0.508 0.041
O 8f 0.852 0.756 0.307
O 8f 0.620 0.430 0.648
Si has 4 O at 1.60–1.67 Å; Sn has 6 O at 1.97–2.14 Å.

The relaxation of Si2SnO6 on the coarser k-mesh, printed by the script:
step   energy/eV  volume/Å³  force/(eV/Å)  pressure/GPa  cycles
   1   -199.8766    218.743        0.1078        -1.116      10
   2    -199.891    215.632        0.0204          0.01      10
   3  -199.89133    215.911         0.009         0.085      13

VASP's OSZICAR for Si2SnO6, on the final 5×4×4 k-mesh:
       N       E                     dE             d eps       ncg     rms          rms(c)
DAV:   1    -0.199903371414E+03   -0.19990E+03   -0.39900E+00  8020   0.232E+01    0.478E+00
DAV:   2    -0.199895620216E+03    0.77512E-02   -0.33043E-01  8452   0.514E+00    0.381E+00
DAV:   3    -0.199900563886E+03   -0.49437E-02   -0.14258E-01  8300   0.326E+00    0.943E-01
DAV:   4    -0.199890956601E+03    0.96073E-02   -0.42682E-02  8092   0.194E+00    0.398E-01
DAV:   5    -0.199891340828E+03   -0.38423E-03   -0.43115E-03  8204   0.607E-01    0.744E-02
DAV:   6    -0.199891339144E+03    0.16835E-05   -0.19615E-04  7572   0.374E-01    0.459E-02
DAV:   7    -0.199891348382E+03   -0.92377E-05   -0.15564E-05  4380   0.135E-01    0.162E-02
DAV:   8    -0.199891352163E+03   -0.37805E-05   -0.34845E-05  5308   0.949E-02
   1 F= -.19989135E+03 E0= -.19989135E+03  d E =-.369107E-21

Si4PbO9, as DFT relaxed it:
C2; a 7.026, b 11.082, c 4.344, α 90.0, β 114.0, γ 90.0
Si 2a 0.500 0.007 0.000
Si 4c 0.716 0.790 0.816
Si 2b 0.500 0.192 0.500
Pb 2b 0.500 0.504 0.500
O 4c 0.726 0.192 0.887
O 4c 0.388 0.312 0.659
O 4c 0.382 0.080 0.653
O 4c 0.683 0.922 0.966
O 2b 0.500 0.752 0.500
Si has 4 or 6 O at 1.61–1.81 Å; Pb has 7 O at 2.46–2.75 Å.

The relaxation of Si4PbO9 on the coarser k-mesh, printed by the script:
step   energy/eV  volume/Å³  force/(eV/Å)  pressure/GPa  cycles
   1  -181.01816    155.545        0.0955        -0.841       8
   2  -181.02489    154.447         0.018        -0.079       9

VASP's OSZICAR for Si4PbO9, on the final 6×4×4 k-mesh:
       N       E                     dE             d eps       ncg     rms          rms(c)
DAV:   1    -0.181053939154E+03   -0.18105E+03   -0.28954E+00  6320   0.157E+01    0.343E+00
DAV:   2    -0.181033102198E+03    0.20837E-01   -0.14846E-01  6992   0.338E+00    0.295E+00
DAV:   3    -0.181027724440E+03    0.53778E-02   -0.80231E-02  6984   0.214E+00    0.378E-01
DAV:   4    -0.181024901746E+03    0.28227E-02   -0.14414E-02  6528   0.112E+00    0.230E-01
DAV:   5    -0.181024948030E+03   -0.46284E-04   -0.87145E-04  6576   0.214E-01    0.714E-02
DAV:   6    -0.181024948753E+03   -0.72262E-06   -0.51227E-05  7168   0.899E-02    0.417E-02
DAV:   7    -0.181024953138E+03   -0.43855E-05   -0.11114E-05  4680   0.313E-02    0.214E-02
DAV:   8    -0.181024954252E+03   -0.11144E-05   -0.45231E-06  3480   0.324E-02
   1 F= -.18102495E+03 E0= -.18102495E+03  d E =-.189885E-88

SnPb2O4, as DFT relaxed it:
P42/mbc; a 8.745, b 8.745, c 6.328, α 90.0, β 90.0, γ 90.0
Sn 4d 0.000 0.500 0.750
Pb 8h 0.358 0.659 0.000
O 8h 0.375 0.096 0.500
O 8g 0.166 0.334 0.750
Sn has 6 O at 2.05–2.10 Å; Pb has 3 O at 2.21–2.32 Å.

The relaxation of SnPb2O4 on the coarser k-mesh, printed by the script:
step   energy/eV  volume/Å³  force/(eV/Å)  pressure/GPa  cycles
   1  -678.00163    494.654        0.0931        -1.143      10
   2  -678.04519    484.825          0.09         0.047      16
   3  -678.05118    483.974        0.0072         0.051      11

VASP's OSZICAR for SnPb2O4, on the final 4×3×3 k-mesh:
       N       E                     dE             d eps       ncg     rms          rms(c)
DAV:   1    -0.678050924505E+03   -0.67805E+03   -0.51599E+00  5304   0.236E+01    0.271E+00
DAV:   2    -0.678065679647E+03   -0.14755E-01   -0.85840E-01  6336   0.900E+00    0.180E+00
DAV:   3    -0.678079202253E+03   -0.13523E-01   -0.18822E-01  6320   0.426E+00    0.107E+00
DAV:   4    -0.678081998915E+03   -0.27967E-02   -0.46317E-02  6288   0.299E+00    0.673E-01
DAV:   5    -0.678081044810E+03    0.95411E-03   -0.10496E-02  6312   0.187E+00    0.127E-01
DAV:   6    -0.678081128025E+03   -0.83216E-04   -0.28474E-03  6224   0.630E-01    0.265E-01
DAV:   7    -0.678081169916E+03   -0.41891E-04   -0.48147E-04  5800   0.188E-01    0.198E-01
DAV:   8    -0.678081159890E+03    0.10025E-04   -0.14181E-04  4128   0.197E-01    0.128E-01
DAV:   9    -0.678081152569E+03    0.73214E-05   -0.46895E-05  3264   0.106E-01
   1 F= -.67808115E+03 E0= -.67808115E+03  d E =-.114063-121

SnPbO3, as DFT relaxed it:
R-3; a 5.444, b 5.444, c 19.171, α 90.0, β 90.0, γ 120.0
Sn 6c 0.667 0.333 0.168
Pb 6c 0.333 0.667 0.283
O 18f 0.332 0.030 0.225
Sn has 6 O at 2.07 Å; Pb has 3 O at 2.27 Å.

The relaxation of SnPbO3 on the coarser k-mesh, printed by the script:
step   energy/eV  volume/Å³  force/(eV/Å)  pressure/GPa  cycles
   1  -210.88142    162.722        0.1546         -0.49      17
   2  -210.87905    165.977         0.165        -0.998      14
   3  -210.89572    163.986         0.007        -0.029      12

VASP's OSZICAR for SnPbO3, on the final 5×5×4 k-mesh:
       N       E                     dE             d eps       ncg     rms          rms(c)
DAV:   1    -0.211053981259E+03   -0.21105E+03   -0.23792E+00 10092   0.352E+01    0.342E+00
DAV:   2    -0.210883711235E+03    0.17027E+00   -0.61496E-01 10836   0.259E+01    0.808E-01
DAV:   3    -0.210894867134E+03   -0.11156E-01   -0.16794E-01 10836   0.442E+00    0.122E+00
DAV:   4    -0.210896110181E+03   -0.12430E-02   -0.10188E-02 10828   0.915E-01    0.140E+00
DAV:   5    -0.210895872236E+03    0.23794E-03   -0.35013E-03 10564   0.170E+00    0.173E+00
DAV:   6    -0.210897323572E+03   -0.14513E-02   -0.45707E-03 10748   0.250E+00    0.226E+00
DAV:   7    -0.210897417757E+03   -0.94185E-04   -0.11724E-03 10828   0.478E-01    0.308E+00
DAV:   8    -0.210897645744E+03   -0.22799E-03   -0.14259E-04 10836   0.273E-01    0.334E+00
DAV:   9    -0.210897297527E+03    0.34822E-03   -0.13745E-04  9588   0.453E-01    0.287E+00
DAV:  10    -0.210896306955E+03    0.99057E-03   -0.17005E-03  9700   0.147E+00    0.138E+00
DAV:  11    -0.210896096635E+03    0.21032E-03   -0.97658E-04 10556   0.751E-01    0.573E-01
DAV:  12    -0.210896072485E+03    0.24149E-04   -0.14733E-04 10836   0.239E-01    0.293E-01
DAV:  13    -0.210896051891E+03    0.20594E-04   -0.85762E-05  9500   0.327E-01    0.271E-02
DAV:  14    -0.210896053111E+03   -0.12197E-05   -0.13050E-05  6628   0.523E-02
   1 F= -.21089605E+03 E0= -.21089605E+03  d E =-.215954E-91
